# Thermal expansion and heat capacity: Eu3Nb4CrO16, polymorph S5

The nominal charges in Eu3Nb4CrO16 are Eu +3, Nb +5, Cr +3 and O -2.

Thermal expansion and heat capacity of polymorph S5, from harmonic phonons in the learned potential
| At 300 K | Value | Error bar | The bar covers |
| --- | --- | --- | --- |
| Volume expansion, first order (10⁻⁶/K) | 18.2 | ±1.7 | supercell, mesh and strain; the two theories |
| Volume expansion, quasi-harmonic over volume (10⁻⁶/K) | 19.8 | ±1.7 | the two theories; the fit's range |
| Grüneisen parameter, αBV/Cv | 1.17 | ±0.11 | supercell, mesh and strain; the two theories |
| Cp (J/(K mol of atoms)) | 18.89 | ±0.02 | supercell, mesh and strain; the expansion's bar |
| Vibrational entropy (J/(K mol of atoms)) | 18.41 | ±0.02 | supercell, mesh and strain |
| Static bulk modulus (GPa) | 164.9 | ±0.1 | supercell, mesh and strain |
| Bulk modulus, quasi-harmonic over volume (GPa) | 156.0 | ±1.2 | the fit's range |
| Cp (J/(g K)) | 0.399 | ±0.001 | supercell, mesh and strain; the expansion's bar |
| Debye temperature of the hot limit, from the mean square frequency (K) | 795 | not calculated | nothing |

Linear expansion of S5 at 300 K, to first order (10⁻⁶/K)
| Run | Along a | Along b | Along c | Least principal value | Middle | Greatest |
| --- | --- | --- | --- | --- | --- | --- |
| Main | 3.5 | 8.1 | 6.6 | 3.5 | 6.6 | 8.1 |
| Repeated with other settings | 3.5 | 8.1 | 6.6 | 3.5 | 6.6 | 8.1 |

Against temperature
| T (K) | Volume expansion, first order (10⁻⁶/K) | Volume expansion, quasi-harmonic over volume (10⁻⁶/K) | Cp, first order (J/(g K)) | Bulk modulus, quasi-harmonic over volume (GPa) |
| --- | --- | --- | --- | --- |
| 100 | 7.5 | 8.1 | 0.153 | 161.1 |
| 200 | 14.5 | 15.6 | 0.311 | 158.7 |
| 300 | 18.2 | 19.8 | 0.399 | 156.0 |
| 400 | 20.1 | 22.3 | 0.447 | 153.1 |
| 600 | 21.8 | 25.4 | 0.493 | 147.0 |
| 900 | 22.7 | 28.7 | 0.519 | 137.6 |

Sources of the error bar on the first-order volume expansion of S5, added in quadrature
| Source | Arithmetic | Change (10⁻⁶/K) |
| --- | --- | --- |
| supercell, mesh and strain | 18.26 − 18.17 | 0.09 |
| the two theories | 19.83 − 18.17 | 1.66 |

Limits and warnings
No bar covers anharmonicity beyond the quasi-harmonic level or the functional's error.
The potential has no spins, so magnetic order, its heat capacity and its coupling to the lattice are left out.
No separate long-range electric term is added to the phonons, so the splitting of longitudinal from transverse optical modes is missing at Γ and rough near it.
Values above room temperature assume that the phase survives. The electrons' heat capacity is left out.

Wall time and hardware
The relaxation and the phonons at rest, under strain and at each volume, with their tests, in the learned potential, for S5 (48 atoms in the cell): 68 s on one H100 and 20 CPU cores, both shared with up to five other calculations.
